# Phonons of S8 in DFT: PoPtO3

Calculated with VASP (r²SCAN+rVV10) and phonopy.

## The displacements

| Run | Atom | Displacement (Å) | Energy above the undisplaced cell (meV) | Restoring force over displacement (eV/Å²) | Electronic steps |
| --- | --- | --- | --- | --- | --- |
| 1 | O 1 | −0.0200 0.0000 0.0000 | 1.56 | 7.594 | 10 |
| 2 | O 1 | −0.0000 −0.0000 −0.0200 | 1.64 | 7.432 | 10 |
| 3 | O 1 | 0.0094 −0.0176 −0.0000 | 3.33 | 16.284 | 11 |
| 4 | O 3 | −0.0200 0.0000 0.0000 | 1.64 | 7.587 | 11 |
| 5 | O 3 | −0.0000 −0.0000 −0.0200 | 1.37 | 7.493 | 11 |
| 6 | O 3 | 0.0094 −0.0176 −0.0000 | 1.64 | 8.368 | 10 |
| 7 | O 5 | −0.0200 0.0000 0.0000 | 1.51 | 7.888 | 10 |
| 8 | O 5 | −0.0000 −0.0000 −0.0200 | 1.40 | 7.506 | 10 |
| 9 | O 5 | 0.0094 −0.0176 −0.0000 | 1.70 | 8.138 | 12 |
| 10 | O 7 | −0.0200 0.0000 0.0000 | 1.55 | 7.902 | 10 |
| 11 | O 7 | −0.0000 −0.0000 −0.0200 | 1.68 | 7.429 | 12 |
| 12 | O 7 | 0.0094 −0.0176 −0.0000 | 3.41 | 17.273 | 10 |
| 13 | O 9 | −0.0200 0.0000 0.0000 | 2.19 | 10.284 | 11 |
| 14 | O 9 | −0.0000 −0.0000 −0.0200 | 2.26 | 11.712 | 12 |
| 15 | O 9 | 0.0094 −0.0176 −0.0000 | 2.13 | 12.392 | 12 |
| 16 | O 11 | −0.0200 0.0000 0.0000 | 2.06 | 10.298 | 10 |
| 17 | O 11 | −0.0000 −0.0000 −0.0200 | 2.32 | 11.118 | 12 |
| 18 | O 11 | 0.0094 −0.0176 −0.0000 | 2.87 | 13.205 | 11 |
| 19 | O 13 | −0.0200 0.0000 0.0000 | 1.93 | 10.201 | 10 |
| 20 | O 13 | −0.0000 −0.0000 −0.0200 | 2.17 | 11.132 | 10 |
| 21 | O 13 | 0.0094 −0.0176 −0.0000 | 2.53 | 12.584 | 10 |
| 22 | O 15 | −0.0200 0.0000 0.0000 | 1.94 | 10.179 | 10 |
| 23 | O 15 | −0.0000 −0.0000 −0.0200 | 2.27 | 11.693 | 10 |
| 24 | O 15 | 0.0094 −0.0176 −0.0000 | 2.57 | 12.244 | 10 |
| 25 | O 17 | −0.0200 0.0000 0.0000 | 2.73 | 13.536 | 12 |
| 26 | O 17 | −0.0000 −0.0000 −0.0200 | 3.62 | 17.731 | 10 |
| 27 | O 17 | 0.0094 −0.0176 −0.0000 | 2.11 | 10.893 | 12 |
| 28 | O 19 | −0.0200 0.0000 0.0000 | 2.68 | 13.557 | 10 |
| 29 | O 19 | −0.0000 −0.0000 −0.0200 | 3.39 | 17.384 | 11 |
| 30 | O 19 | 0.0094 −0.0176 −0.0000 | 4.20 | 20.595 | 11 |
| 31 | O 21 | −0.0200 0.0000 0.0000 | 2.87 | 13.734 | 10 |
| 32 | O 21 | −0.0000 −0.0000 −0.0200 | 3.54 | 17.394 | 11 |
| 33 | O 21 | 0.0094 −0.0176 −0.0000 | 4.24 | 22.020 | 10 |
| 34 | O 23 | −0.0200 0.0000 0.0000 | 2.83 | 13.720 | 10 |
| 35 | O 23 | −0.0000 −0.0000 −0.0200 | 3.61 | 17.766 | 11 |
| 36 | O 23 | 0.0094 −0.0176 −0.0000 | 2.12 | 10.879 | 12 |
| 37 | Pt 25 | −0.0200 0.0000 0.0000 | 4.63 | 23.550 | 11 |
| 38 | Pt 25 | −0.0000 −0.0000 −0.0200 | 5.30 | 28.089 | 12 |
| 39 | Pt 25 | 0.0094 −0.0176 −0.0000 | 6.99 | 34.018 | 11 |
| 40 | Pt 27 | −0.0200 0.0000 0.0000 | 4.64 | 23.553 | 12 |
| 41 | Pt 27 | −0.0000 −0.0000 −0.0200 | 5.81 | 28.094 | 10 |
| 42 | Pt 27 | 0.0094 −0.0176 −0.0000 | 4.85 | 24.567 | 12 |
| 43 | Pt 29 | −0.0200 0.0000 0.0000 | 4.68 | 23.349 | 10 |
| 44 | Pt 29 | −0.0000 −0.0000 −0.0200 | 5.78 | 28.109 | 10 |
| 45 | Pt 29 | 0.0094 −0.0176 −0.0000 | 5.04 | 24.647 | 11 |
| 46 | Pt 31 | −0.0200 0.0000 0.0000 | 4.74 | 23.310 | 11 |
| 47 | Pt 31 | −0.0000 −0.0000 −0.0200 | 5.46 | 28.089 | 10 |
| 48 | Pt 31 | 0.0094 −0.0176 −0.0000 | 6.76 | 34.356 | 11 |
| 49 | Po 33 | −0.0200 0.0000 0.0000 | 3.11 | 16.439 | 11 |
| 50 | Po 33 | −0.0000 −0.0000 −0.0200 | 2.46 | 13.399 | 10 |
| 51 | Po 33 | 0.0094 −0.0176 −0.0000 | 2.60 | 12.669 | 11 |
| 52 | Po 35 | −0.0200 0.0000 0.0000 | 3.16 | 16.221 | 10 |
| 53 | Po 35 | −0.0000 −0.0000 −0.0200 | 2.83 | 13.246 | 11 |
| 54 | Po 35 | 0.0094 −0.0176 −0.0000 | 3.07 | 15.224 | 11 |
| 55 | Po 37 | −0.0200 0.0000 0.0000 | 3.20 | 15.816 | 11 |
| 56 | Po 37 | −0.0000 −0.0000 −0.0200 | 2.90 | 13.295 | 10 |
| 57 | Po 37 | 0.0094 −0.0176 −0.0000 | 3.09 | 15.506 | 10 |
| 58 | Po 39 | −0.0200 0.0000 0.0000 | 3.23 | 15.615 | 11 |
| 59 | Po 39 | −0.0000 −0.0000 −0.0200 | 2.45 | 13.392 | 12 |
| 60 | Po 39 | 0.0094 −0.0176 −0.0000 | 2.52 | 12.988 | 10 |
| 61 | O 1 | 0.0200 −0.0000 −0.0000 | 1.55 | 7.902 | 11 |
| 62 | O 1 | 0.0000 0.0000 0.0200 | 1.35 | 7.497 | 12 |
| 63 | O 1 | −0.0094 0.0176 0.0000 | 3.39 | 17.292 | 11 |
| 64 | O 3 | 0.0200 −0.0000 −0.0000 | 1.47 | 7.883 | 12 |
| 65 | O 3 | 0.0000 0.0000 0.0200 | 1.61 | 7.436 | 12 |
| 66 | O 3 | −0.0094 0.0176 0.0000 | 1.67 | 8.150 | 10 |
| 67 | O 5 | 0.0200 −0.0000 −0.0000 | 1.60 | 7.575 | 10 |
| 68 | O 5 | 0.0000 0.0000 0.0200 | 1.58 | 7.437 | 10 |
| 69 | O 5 | −0.0094 0.0176 0.0000 | 1.61 | 8.352 | 10 |
| 70 | O 7 | 0.0200 −0.0000 −0.0000 | 1.56 | 7.590 | 11 |
| 71 | O 7 | 0.0000 0.0000 0.0200 | 1.30 | 7.500 | 10 |
| 72 | O 7 | −0.0094 0.0176 0.0000 | 3.30 | 16.287 | 11 |
| 73 | O 9 | 0.0200 −0.0000 −0.0000 | 1.91 | 10.208 | 11 |
| 74 | O 9 | 0.0000 0.0000 0.0200 | 2.31 | 11.124 | 10 |
| 75 | O 9 | −0.0094 0.0176 0.0000 | 2.79 | 12.220 | 10 |
| 76 | O 11 | 0.0200 −0.0000 −0.0000 | 2.05 | 10.219 | 11 |
| 77 | O 11 | 0.0000 0.0000 0.0200 | 2.25 | 11.695 | 10 |
| 78 | O 11 | −0.0094 0.0176 0.0000 | 2.29 | 12.603 | 10 |
| 79 | O 13 | 0.0200 −0.0000 −0.0000 | 2.17 | 10.272 | 10 |
| 80 | O 13 | 0.0000 0.0000 0.0200 | 2.40 | 11.700 | 10 |
| 81 | O 13 | −0.0094 0.0176 0.0000 | 2.62 | 13.183 | 10 |
| 82 | O 15 | 0.0200 −0.0000 −0.0000 | 2.15 | 10.268 | 12 |
| 83 | O 15 | 0.0000 0.0000 0.0200 | 2.29 | 11.113 | 12 |
| 84 | O 15 | −0.0094 0.0176 0.0000 | 2.36 | 12.408 | 11 |
| 85 | O 17 | 0.0200 −0.0000 −0.0000 | 2.72 | 13.704 | 12 |
| 86 | O 17 | 0.0000 0.0000 0.0200 | 3.40 | 17.350 | 10 |
| 87 | O 17 | −0.0094 0.0176 0.0000 | 2.24 | 10.886 | 12 |
| 88 | O 19 | 0.0200 −0.0000 −0.0000 | 2.78 | 13.744 | 11 |
| 89 | O 19 | 0.0000 0.0000 0.0200 | 3.64 | 17.739 | 11 |
| 90 | O 19 | −0.0094 0.0176 0.0000 | 4.32 | 22.052 | 10 |
| 91 | O 21 | 0.0200 −0.0000 −0.0000 | 2.59 | 13.538 | 11 |
| 92 | O 21 | 0.0000 0.0000 0.0200 | 3.49 | 17.750 | 10 |
| 93 | O 21 | −0.0094 0.0176 0.0000 | 4.28 | 20.567 | 10 |
| 94 | O 23 | 0.0200 −0.0000 −0.0000 | 2.63 | 13.546 | 11 |
| 95 | O 23 | 0.0000 0.0000 0.0200 | 3.42 | 17.386 | 10 |
| 96 | O 23 | −0.0094 0.0176 0.0000 | 2.24 | 10.903 | 11 |
| 97 | Pt 25 | 0.0200 −0.0000 −0.0000 | 4.73 | 23.321 | 10 |
| 98 | Pt 25 | 0.0000 0.0000 0.0200 | 5.94 | 28.188 | 11 |
| 99 | Pt 25 | −0.0094 0.0176 0.0000 | 6.67 | 34.316 | 10 |
| 100 | Pt 27 | 0.0200 −0.0000 −0.0000 | 4.73 | 23.325 | 10 |
| 101 | Pt 27 | 0.0000 0.0000 0.0200 | 5.42 | 28.091 | 10 |
| 102 | Pt 27 | −0.0094 0.0176 0.0000 | 5.00 | 24.661 | 10 |
| 103 | Pt 29 | 0.0200 −0.0000 −0.0000 | 4.69 | 23.545 | 12 |
| 104 | Pt 29 | 0.0000 0.0000 0.0200 | 5.46 | 28.095 | 11 |
| 105 | Pt 29 | −0.0094 0.0176 0.0000 | 4.79 | 24.559 | 10 |
| 106 | Pt 31 | 0.0200 −0.0000 −0.0000 | 4.62 | 23.547 | 11 |
| 107 | Pt 31 | 0.0000 0.0000 0.0200 | 5.76 | 28.099 | 10 |
| 108 | Pt 31 | −0.0094 0.0176 0.0000 | 6.90 | 34.058 | 10 |
| 109 | Po 33 | 0.0200 −0.0000 −0.0000 | 3.26 | 15.566 | 10 |
| 110 | Po 33 | 0.0000 0.0000 0.0200 | 2.86 | 13.220 | 10 |
| 111 | Po 33 | −0.0094 0.0176 0.0000 | 2.55 | 13.059 | 10 |
| 112 | Po 35 | 0.0200 −0.0000 −0.0000 | 3.26 | 15.851 | 11 |
| 113 | Po 35 | 0.0000 0.0000 0.0200 | 2.50 | 13.371 | 10 |
| 114 | Po 35 | −0.0094 0.0176 0.0000 | 3.08 | 15.511 | 10 |
| 115 | Po 37 | 0.0200 −0.0000 −0.0000 | 3.22 | 16.273 | 11 |
| 116 | Po 37 | 0.0000 0.0000 0.0200 | 2.44 | 13.387 | 10 |
| 117 | Po 37 | −0.0094 0.0176 0.0000 | 3.03 | 15.141 | 12 |
| 118 | Po 39 | 0.0200 −0.0000 −0.0000 | 3.15 | 16.345 | 12 |
| 119 | Po 39 | 0.0000 0.0000 0.0200 | 2.87 | 13.277 | 10 |
| 120 | Po 39 | −0.0094 0.0176 0.0000 | 2.63 | 12.691 | 11 |

## The run that the report quotes

```
DAV:   5    -0.105149611856E+04    0.49878E-03   -0.59005E-03  7080   0.581E-01    0.273E-01
DAV:   6    -0.105149612949E+04   -0.10926E-04   -0.12398E-03  6736   0.218E-01    0.173E-01
DAV:   7    -0.105149619868E+04   -0.69196E-04   -0.38531E-04  7176   0.872E-02    0.764E-02
DAV:   8    -0.105149617875E+04    0.19929E-04   -0.65500E-05  7008   0.606E-02    0.255E-02
DAV:   9    -0.105149617721E+04    0.15404E-05   -0.15683E-05  5552   0.169E-02    0.115E-02
DAV:  10    -0.105149617848E+04   -0.12626E-05   -0.82775E-07  2768   0.914E-03    0.673E-03
DAV:  11    -0.105149617930E+04   -0.82293E-06   -0.57759E-07  2672   0.759E-03
   1 F= -.10514962E+04 E0= -.10514962E+04  d E =-.311630E-90
```

```
  FREE ENERGIE OF THE ION-ELECTRON SYSTEM (eV)
  ---------------------------------------------------
  free  energy   TOTEN  =     -1051.49617930 eV

  energy  without entropy=    -1051.49617930  energy(sigma->0) =    -1051.49617930
 POSITION                                       TOTAL-FORCE (eV/Angst)
 -----------------------------------------------------------------------------------
     -1.34857     -4.91936     -4.73721         0.000413     -0.000363      0.013727
     -5.51304     -4.91830     -4.73511         0.004321      0.003202      0.003666
     -3.43118     -6.76177     -3.73445         0.005842      0.002033     -0.000990
      0.73330     -6.76283     -3.73655         0.001431     -0.000377     -0.008942
     -2.82383     -1.02549     -7.97369        -0.001616      0.000438     -0.009074
     -6.98830     -1.02444     -7.97159        -0.006703      0.005801     -0.003755
     -0.73835     -2.86804     -0.50076        -0.001990     -0.002599      0.011170
     -4.90282     -2.86699     -0.49866         0.069464     -0.160810     -0.013677
     -0.90206     -7.46474     -6.17886         0.000537     -0.007830     -0.007376
      3.26241     -7.46579     -6.18096         0.006372     -0.018966     -0.004928
     -2.98109     -4.21669     -2.29416         0.020858     -0.072599      0.018804
      1.18338     -4.21774     -2.29626         0.004580      0.010807      0.008162
     -3.27230     -3.57113     -6.53125        -0.004853     -0.005120     -0.001646
      0.89218     -3.57219     -6.53335        -0.006422     -0.005418     -0.004271
     -1.18689     -0.32232     -1.94149        -0.002092      0.008909     -0.000914
     -5.35137     -0.32127     -1.93939        -0.011339      0.011805     -0.000582
     -1.00451     -5.25583     -7.55927         0.001752     -0.001304      0.004009
     -5.16898     -5.25478     -7.55717         0.033115     -0.059728     -0.015218
     -3.08355     -6.42498     -0.91322         0.131237     -0.234372     -0.023971
      1.08093     -6.42604     -0.91532        -0.002263      0.003008     -0.004980
     -3.16909     -1.36174     -5.15240         0.009958     -0.003182      0.006591
     -7.33356     -1.36068     -5.15030         0.005555     -0.003496      0.002413
     -1.08624     -2.53141     -3.32128         0.004805     -0.003796      0.002302
     -5.25071     -2.53036     -3.31918         0.002787     -0.001758      0.000178
     -2.13675     -3.05934     -4.95549        -0.004785      0.009829     -0.017370
     -6.30123     -3.05828     -4.95339        -0.002348      0.009196     -0.014654
     -0.05307     -0.83468     -3.51861        -0.005197     -0.004395      0.005667
     -4.21754     -0.83363     -3.51651        -0.003031     -0.005660      0.008305
     -2.03744     -6.95306     -7.75472         0.015845     -0.008751      0.026320
      2.12703     -6.95411     -7.75682        -0.004344      0.002117      0.028095
     -4.10608     -4.74513     -0.71698        -0.323612      0.601361      0.051304
      0.04897     -4.72855     -0.71908         0.004407     -0.004253     -0.010897
     -3.84828     -5.68636     -5.86720        -0.011785      0.003571      0.003089
      0.31619     -5.68741     -5.86930        -0.001078     -0.001173     -0.005269
     -1.76445     -5.99442     -2.60431         0.059751     -0.007935     -0.060869
      2.40002     -5.99548     -2.60641        -0.010430     -0.005156      0.001302
     -0.32463     -1.79364     -6.84387        -0.001140      0.000244      0.012559
     -4.48910     -1.79259     -6.84177        -0.004349     -0.024519     -0.021843
     -2.40462     -2.10005     -1.63044        -0.021728     -0.001547      0.006842
     -6.56909     -2.09899     -1.62834         0.048073     -0.027212      0.016723
 -----------------------------------------------------------------------------------
    total drift:                               -0.000115      0.000163     -0.001988
```

## Frequencies at the wave vectors that the supercell holds, in THz

(0.500, 0.500, 0.000): 2.41 2.41 2.42 2.42 2.76 2.76 2.76 2.77 3.17 3.17 3.28 3.28 3.35 3.36 3.69 3.69 3.96 3.96 4.50 4.51 5.02 5.02 5.49 5.50 6.69 6.70 7.13 7.13 8.30 8.31 8.46 8.47 10.55 10.55 11.21 11.21 11.84 11.85 12.60 12.61 14.34 14.35 14.35 14.35 15.33 15.33 15.77 15.77 16.43 16.44 16.95 16.95 17.06 17.06 17.52 17.52 19.35 19.36 19.55 19.55

Further known sources of error: the form of the fit or interpolation; the phonons' missing dipole–dipole term.
